# Thermodynamic integration for F1-1: Y12ZnSn4

Its self-consistent runs, the preliminary ones and those for corrections included. Energies and band edges depend on the cutoff and k-points, and different programs and functionals share no zero
| Program | Functional | Cutoff (eV) | Cell | Å³/atom | k-points | Energy (eV) | Pressure (GPa) | Largest force (eV/Å) |
| --- | --- | --- | --- | --- | --- | --- | --- | --- |
| VASP | r2scan+rvv10 | 600 | Y12Zn1Sn4 | 28.769 | 32 | −355.64505 | 0.018 | 0.0239 |
| VASP | r2scan+rvv10 | 600 | Y12Zn1Sn4 | 27.636 | 23 | −354.22993 | 3.143 | 1.6780 |
| VASP | r2scan+rvv10 | 600 | Y24Zn2Sn8 | 31.317 | 13 | −701.29235 | −0.582 | 2.4193 |
| VASP | r2scan+rvv10 | 600 | Y24Zn2Sn8 | 32.970 | 14 | −686.48565 | 0.826 | 4.1082 |
| VASP | r2scan+rvv10 | 600 | Y24Zn2Sn8 | 32.248 | 13 | −694.75525 | −0.734 | 2.1691 |
| VASP | r2scan+rvv10 | 600 | Y12Zn1Sn4 | 30.515 | 23 | −351.19142 | −0.071 | 2.6935 |
| VASP | r2scan+rvv10 | 600 | Y24Zn2Sn8 | 30.266 | 13 | −705.45537 | −1.345 | 2.0650 |
| VASP | r2scan+rvv10 | 600 | Y24Zn2Sn8 | 32.979 | 14 | −688.32036 | 1.172 | 3.2598 |
| VASP | r2scan+rvv10 | 600 | Y24Zn2Sn8 | 29.807 | 13 | −704.59842 | 0.182 | 2.4365 |
| VASP | r2scan+rvv10 | 600 | Y12Zn1Sn4 | 36.257 | 23 | −340.91289 | −2.621 | 3.9131 |
| VASP | r2scan+rvv10 | 600 | Y24Zn2Sn8 | 30.172 | 13 | −706.05028 | −0.906 | 1.8528 |
| VASP | r2scan+rvv10 | 600 | Y24Zn2Sn8 | 29.136 | 14 | −708.42205 | 0.553 | 1.4908 |
| VASP | r2scan+rvv10 | 600 | Y24Zn2Sn8 | 29.083 | 13 | −707.99024 | 0.354 | 2.0558 |
| VASP | r2scan+rvv10 | 600 | Y12Zn1Sn4 | 31.132 | 23 | −349.78868 | −0.753 | 2.2041 |
| VASP | r2scan+rvv10 | 600 | Y24Zn2Sn8 | 32.314 | 13 | −691.07657 | −0.934 | 3.5318 |
| VASP | r2scan+rvv10 | 600 | Y24Zn2Sn8 | 36.384 | 14 | −685.89295 | −2.199 | 4.4862 |
| VASP | r2scan+rvv10 | 600 | Y24Zn2Sn8 | 34.422 | 13 | −692.97307 | −2.714 | 2.3899 |
